# A search for the easiest hydrolysis for S1: BaTi4Ge8

Its self-consistent runs, the preliminary ones and those for corrections included. Energies and band edges depend on the cutoff and k-points, and different programs and functionals share no zero
| Program | Functional | Cutoff (eV) | Cell | Å³/atom | k-points | Energy (eV) | Pressure (GPa) | Largest force (eV/Å) |
| --- | --- | --- | --- | --- | --- | --- | --- | --- |
| VASP | r2scan+rvv10 (spin) | 500 | Ba8Ge16 | 30.294 | 5 | −449.36043 |  | 0.1368 |
| VASP | r2scan+rvv10 | 600 | Ba8Ge16 | 29.812 | 5 | −449.42955 | 0.032 | 0.0044 |
| VASP | r2scan+rvv10 | 600 | Ba8Ge16 | 29.812 | 12 | −449.42167 | 0.514 | 0.0138 |
| VASP | r2scan+rvv10 (spin) | 500 | Ti20Ge16 | 16.005 | 5 | −540.51011 |  | 0.2314 |
| VASP | r2scan+rvv10 | 600 | Ti20Ge16 | 15.833 | 8 | −540.92170 | 0.102 | 0.0179 |
| VASP | r2scan+rvv10 (spin) | 500 | Ti20Ge16 | 15.833 | 16 | −540.55663 |  | 0.0366 |
| VASP | r2scan+rvv10 | 500 | Ti20Ge16 | 15.833 | 16 | −540.55664 |  | 0.0364 |
| VASP | r2scan+rvv10 | 600 | Ti20Ge16 | 15.833 | 24 | −540.88268 | 0.053 | 0.0413 |
| VASP | r2scan+rvv10 | 600 | O1H2 | 650.000 | 1 | −15.06425 | −0.002 | 0.0013 |
| VASP | r2scan+rvv10 | 600 | O1H2 | 650.000 | 1 | −15.06426 | −0.002 | 0.0012 |
| VASP | r2scan+rvv10 | 600 | Ge1H4 | 390.000 | 1 | −26.33886 | 0.009 | 0.0054 |
| VASP | r2scan+rvv10 | 600 | Ge1H4 | 390.000 | 1 | −26.33887 | −0.003 | 0.0055 |
| VASP | r2scan+rvv10 (spin) | 500 | Ti10Ge6O2 | 14.063 | 9 | −264.57886 |  | 0.1159 |
| VASP | r2scan+rvv10 | 600 | Ti10Ge6O2 | 13.984 | 9 | −264.74806 | 0.012 | 0.0043 |
| VASP | r2scan+rvv10 (spin) | 500 | Ti10Ge6O2 | 13.984 | 20 | −264.52264 |  | 0.0342 |
| VASP | r2scan+rvv10 | 500 | Ti10Ge6O2 | 13.984 | 20 | −264.52264 |  | 0.0350 |
| VASP | r2scan+rvv10 | 600 | Ti10Ge6O2 | 13.984 | 30 | −264.67344 | −0.006 | 0.0282 |
